# A search for the first reaction for S1: Lu2Cr3I12F3

Its self-consistent runs, the preliminary ones and those for corrections included. Energies and band edges depend on the program, functional, cutoff and k-points. VASP's pressures are less well converged than its energies
| Program | Functional | Cutoff (eV) | Cell | Å³/atom | k-points | Energy (eV) | Pressure (GPa) | Largest force (eV/Å) |
| --- | --- | --- | --- | --- | --- | --- | --- | --- |
| VASP | r2scan+rvv10 (spin) | 500 | Cr2I6 | 38.017 | 4 | −184.02328 |  | 0.0272 |
| VASP | r2scan+rvv10 (spin) | 600 | Cr2I6 | 34.283 | 4 | −184.17204 | 0.036 | 0.0084 |
| VASP | r2scan+rvv10 (spin) | 600 | Cr2I6 | 34.304 | 4 | −184.17276 | 0.004 | 0.0015 |
| VASP | r2scan+rvv10 (spin) | 500 | Cr2I6 | 34.304 | 4 | −184.08485 |  | 0.0154 |
| VASP | r2scan+rvv10 (spin) | 500 | Cr2I6 | 34.304 | 4 | −184.13280 |  | 0.0036 |
| VASP | r2scan+rvv10 (spin) | 500 | Cr4I12 | 34.304 | 4 | −368.24765 |  | 0.0143 |
| VASP | r2scan+rvv10 (spin) | 500 | Cr2I6 | 34.304 | 8 | −184.13036 |  | 0.0064 |
| VASP | r2scan+rvv10 (spin) | 500 | Cr4I12 | 34.304 | 4 | −368.16455 |  | 0.0209 |
| VASP | r2scan+rvv10 (spin) | 600 | Cr2I6 | 34.304 | 18 | −184.16896 | 0.007 | 0.0025 |
| VASP | r2scan+rvv10 (spin) | 500 | Cr2I6 | 38.017 | 14 | −184.02242 |  | 0.0258 |
| VASP | r2scan+rvv10 (spin) | 500 | Cr2I6 | 38.017 | 14 | −183.98280 |  | 0.0087 |
| VASP | r2scan+rvv10 (spin) | 500 | Cr4I12 | 38.017 | 8 | −368.03999 |  | 0.0269 |
| VASP | r2scan+rvv10 (spin) | 500 | Lu4F12 | 11.794 | 10 | −253.84301 |  | 0.1122 |
| VASP | r2scan+rvv10 | 600 | Lu4F12 | 11.367 | 10 | −253.97538 | 0.053 | 0.0109 |
| VASP | r2scan+rvv10 | 600 | Lu4F12 | 11.374 | 10 | −253.97363 | −0.239 | 0.0109 |
| VASP | r2scan+rvv10 | 600 | Lu4F12 | 11.374 | 30 | −253.97391 | −0.344 | 0.0108 |
| VASP | r2scan+rvv10 (spin) | 500 | Lu2I6 | 43.839 | 4 | −232.92899 |  | 0.0352 |
| VASP | r2scan+rvv10 | 600 | Lu2I6 | 40.850 | 4 | −232.99823 | −0.004 | 0.0019 |
| VASP | r2scan+rvv10 | 600 | Lu2I6 | 40.850 | 14 | −232.99900 | −0.018 | 0.0018 |
| VASP | r2scan+rvv10 (spin) | 500 | Cr2I6 | 38.572 | 10 | −183.99673 |  | 0.0226 |
| VASP | r2scan+rvv10 (spin) | 600 | Cr2I6 | 34.518 | 7 | −184.16519 | −0.006 | 0.0035 |
| VASP | r2scan+rvv10 (spin) | 600 | Cr2I6 | 34.513 | 7 | −184.16485 | 0.008 | 0.0008 |
| VASP | r2scan+rvv10 (spin) | 500 | Cr2I6 | 34.513 | 10 | −184.08229 |  | 0.0197 |
| VASP | r2scan+rvv10 (spin) | 500 | Cr2I6 | 34.513 | 10 | −184.12446 |  | 0.0043 |
| VASP | r2scan+rvv10 (spin) | 500 | Cr4I12 | 34.513 | 6 | −368.19960 |  | 0.0233 |
| VASP | r2scan+rvv10 (spin) | 500 | Cr2I6 | 34.513 | 11 | −184.12000 |  | 0.0059 |
| VASP | r2scan+rvv10 (spin) | 500 | Cr4I12 | 34.513 | 7 | −368.17442 |  | 0.0215 |
| VASP | r2scan+rvv10 (spin) | 500 | Cr2I6 | 34.513 | 10 | −184.12384 |  | 0.0040 |
| VASP | r2scan+rvv10 (spin) | 500 | Cr4I12 | 34.513 | 6 | −368.24716 |  | 0.0063 |
| VASP | r2scan+rvv10 (spin) | 500 | Cr2I6 | 34.513 | 11 | −184.12416 |  | 0.0025 |
| VASP | r2scan+rvv10 (spin) | 600 | Cr2I6 | 34.513 | 30 | −184.16492 | 0.005 | 0.0025 |
| VASP | r2scan+rvv10 (spin) | 500 | Cr2I6 | 38.572 | 16 | −183.99683 |  | 0.0221 |
| VASP | r2scan+rvv10 (spin) | 500 | Cr2I6 | 38.572 | 16 | −183.95873 |  | 0.0175 |
| VASP | r2scan+rvv10 (spin) | 500 | Cr4I12 | 38.572 | 12 | −367.99665 |  | 0.0225 |
| VASP | r2scan+rvv10 (spin) | 500 | Cr2I6 | 38.572 | 22 | −183.99695 |  | 0.0221 |
| VASP | r2scan+rvv10 (spin) | 500 | Cr1Pt8 | 15.108 | 9 | −426.44146 |  | 0.0796 |
| VASP | r2scan+rvv10 (spin) | 600 | Cr1Pt8 | 14.913 | 15 | −426.66826 | 0.008 | 0.0060 |
| VASP | r2scan+rvv10 | 500 | Cr1Pt8 | 14.913 | 29 | −425.34483 |  | 0.7023 |
| VASP | r2scan+rvv10 (spin) | 500 | Cr1Pt8 | 14.913 | 29 | −426.42419 |  | 0.1646 |
| VASP | r2scan+rvv10 (spin) | 500 | Cr2Pt16 | 14.913 | 34 | −852.76867 |  | 0.1606 |
| VASP | r2scan+rvv10 (spin) | 500 | Cr1Pt8 | 14.913 | 31 | −426.40470 |  | 0.1018 |
| VASP | r2scan+rvv10 (spin) | 500 | Cr2Pt16 | 14.913 | 18 | −852.71980 |  | 0.2471 |
| VASP | r2scan+rvv10 (spin) | 500 | Cr2Pt16 | 14.913 | 28 | −852.70846 |  | 0.1872 |
| VASP | r2scan+rvv10 (spin) | 600 | Cr1Pt8 | 14.913 | 42 | −426.47933 | −0.052 | 0.1500 |
| VASP | r2scan+rvv10 (spin) | 500 | Pt7I15 | 32.943 | 3 | −726.05052 |  | 0.3284 |
| VASP | r2scan+rvv10 | 600 | Pt7I15 | 32.618 | 4 | −726.64417 | 0.033 | 0.0054 |
| VASP | r2scan+rvv10 (spin) | 500 | Pt7I15 | 32.618 | 4 | −726.59794 |  | 0.0032 |
| VASP | r2scan+rvv10 | 500 | Pt7I15 | 32.618 | 4 | −726.59337 |  | 0.0052 |
| VASP | r2scan+rvv10 (spin) | 500 | Pt7I15 | 32.618 | 4 | −726.59337 |  | 0.0020 |
| VASP | r2scan+rvv10 (spin) | 500 | Pt7I15 | 32.618 | 6 | −726.59778 |  | 0.0036 |
| VASP | r2scan+rvv10 | 600 | Pt7I15 | 32.618 | 8 | −726.75569 | −0.064 | 0.0151 |
